# Optical properties: Mg5Zn8Sn5O4F28, polymorph S6

The nominal charges in Mg5Zn8Sn5O4F28 are Mg +2, Zn +2, Sn +2, O -2 and F -1.

Optical properties of Mg5Zn8Sn5O4F28 in polymorph S6
Structure: S6 (P1), 50 atoms
Method: independent electrons in r²SCAN+rVV10, shifted by 0.71 eV to HSE06's gap
Left out: excitons, local fields (not in the ±; a field response has them), transitions that need a phonon, spin–orbit coupling in the spectrum, bands over 26 eV up


VASP, static dielectric tensor before the shift
     E(ev)        X           Y           Z          XY          YZ          ZX
    0.000000    2.852173    2.861216    3.030743    0.021396    0.091439    0.000883

VASP, HSE06's levels at the band edges (eV)
 k-point     5 :       0.0000    0.0000    0.5000
  band No.  band energies     occupation
    197       1.6968      2.00000
    198       2.3490      2.00000
    199       6.2413      0.00000
    200       6.5532      0.00000
 k-point     4 :       0.5000    0.5000    0.0000
  band No.  band energies     occupation
    197       1.5768      2.00000
    198       2.3328      2.00000
    199       6.1657      0.00000
    200       6.6081      0.00000

Direct transitions in r²SCAN+rVV10, with oscillator strengths f along x, y, z
lowest: 3.119 eV at (0.5, 0.333, 0), (O p 38%, Sn s 23%, Sn p 18% and F p 15%) → (Sn p 31%, Zn s 22% and F p 17%), f = 0.0423, 0.0389, 0.0041
lowest with f ≥ 0.05: 3.212 eV at (0.5, 0, 0), (O p 39%, Sn s 24%, Sn p 19% and F p 15%) → (Sn p 32%, Zn s 21% and F p 18%), f = 0.0095, 0.0520, 0.0055

First and highest prominent peaks of the mean ε₂ below 14 eV
3.98 eV: 0.84, O p → Sn p 17% and Sn s → Sn p 11%
5.54 eV: 2.19, O p → Sn p 13% and F p → Sn p 10%
8.20 eV: 2.06, F p → Sn p 18%

Colour of daylight after 10 µm (CIELAB)
after the shift: L* 100, a* 0, b* 0
with no shift: L* 100, a* 0, b* 0

Values (± is the change between k-meshes, and at least the last digit; the spectrum's two meshes share their count along a₃)
Gap in r²SCAN+rVV10 (eV): 3.11
Gap in HSE06 (eV): 3.82 ± 0.05
Least direct gap after the shift (eV): 3.83 ± 0.05
Gap in HSE06 with r²SCAN's spin–orbit change (eV): 3.81 ± 0.05
Mean electronic permittivity after the shift: 2.76 ± 0.01
Most that the missing bands could add to it, by the sum rule: 0.85
Mean permittivity with no shift: 2.91
Mean index at 589 nm: 1.703 ± 0.004
Birefringence at 589 nm without local fields: 0.084 ± 0.002
Abbe number: 21 ± 1
Energy at which absorption first reaches 1 per µm (eV): 3.84 ± 0.06
Absorption 0.5 eV above the least direct gap (1/µm): 3.0 ± 0.7
Exciton's radius in the hydrogen model (Å): 1.1 (under the model's least radius, 8; binding: no value)
Ideal solar efficiency of a 500 nm film (%): 0.2 ± 0.1
Solar limit of a perfect absorber with the same gap (%): 0.2 ± 0.1



Wall time and hardware
Rough PBE steps, only to start the orbitals (for the spectrum), in VASP at 600 eV, 50 atoms of S6 (P1), 8 k-points, 244 bands: 466 s on 16 CPU cores (AMD EPYC)
r²SCAN+rVV10, self-consistent (for the spectrum), in VASP at 600 eV, 50 atoms of S6 (P1), 8 k-points, 244 bands: 588 s on 16 CPU cores (AMD EPYC)
r²SCAN+rVV10, dielectric function at the held density (for the spectrum), in VASP at 600 eV, 50 atoms of S6 (P1), 8 k-points, 384 bands: 647 s on 16 CPU cores (AMD EPYC)
r²SCAN+rVV10, dielectric function at the held density (for the spectrum), in VASP at 600 eV, 50 atoms of S6 (P1), 14 k-points, 384 bands: 1364 s on 16 CPU cores (AMD EPYC)
r²SCAN+rVV10, dipoles at single k-points at the held density (for the spectrum), in VASP at 600 eV, 50 atoms of S6 (P1), 3 k-points, 256 bands: 443 s on 16 CPU cores (AMD EPYC)
Rough PBE steps, only to start the orbitals (for HSE06's gap), in VASP at 500 eV, 50 atoms of S6 (P1), 8 k-points, 243 bands: 270 s on 16 CPU cores (AMD EPYC)
r²SCAN, self-consistent (for HSE06's gap), in VASP at 500 eV, 50 atoms of S6 (P1), 8 k-points, 243 bands: 356 s on 16 CPU cores (AMD EPYC)
r²SCAN, continued with the band edges' points (for HSE06's gap), in VASP at 500 eV, 50 atoms of S6 (P1), 9 k-points, 244 bands: 354 s on 16 CPU cores (AMD EPYC)
HSE06, self-consistent from converged r²SCAN orbitals (for HSE06's gap), in VASP at 500 eV, 50 atoms of S6 (P1), 9 k-points, 216 bands: 9304 s on 16 CPU cores (AMD EPYC)
Rough PBE steps, only to start the orbitals (for the error bar of HSE06's gap), in VASP at 500 eV, 50 atoms of S6 (P1), 2 k-points, 244 bands: 68 s on 16 CPU cores (Intel(R) Xeon(R) Processor)
r²SCAN, self-consistent (for the error bar of HSE06's gap), in VASP at 500 eV, 50 atoms of S6 (P1), 2 k-points, 244 bands: 141 s on 16 CPU cores (Intel(R) Xeon(R) Processor)
r²SCAN, continued with the band edges' points (for the error bar of HSE06's gap), in VASP at 500 eV, 50 atoms of S6 (P1), 3 k-points, 244 bands: 133 s on 16 CPU cores (Intel(R) Xeon(R) Processor)
HSE06, self-consistent from converged r²SCAN orbitals (for the error bar of HSE06's gap), in VASP at 500 eV, 50 atoms of S6 (P1), 3 k-points, 224 bands: 716 s on 16 CPU cores (Intel(R) Xeon(R) Processor)
Rough PBE steps, only to start the orbitals (for the spin–orbit change), in VASP at 500 eV, 50 atoms of S6 (P1), 8 k-points, 243 bands: 173 s on 16 CPU cores (AMD EPYC)
r²SCAN, self-consistent (for the spin–orbit change), in VASP at 500 eV, 50 atoms of S6 (P1), 8 k-points, 243 bands: 327 s on 16 CPU cores (AMD EPYC)
r²SCAN, continued with the band edges' points (for the spin–orbit change), in VASP at 500 eV, 50 atoms of S6 (P1), 9 k-points, 244 bands: 281 s on 16 CPU cores (AMD EPYC)
Rough PBE steps, only to start the orbitals of spinors (for the spin–orbit change), in VASP at 500 eV, 50 atoms of S6 (P1), 8 k-points, 488 bands: 1154 s on 16 CPU cores (AMD EPYC)
r²SCAN with spin–orbit coupling, self-consistent (for the spin–orbit change), in VASP at 500 eV, 50 atoms of S6 (P1), 8 k-points, 488 bands: 1273 s on 16 CPU cores (AMD EPYC)
r²SCAN with spin–orbit coupling, continued with the band edges' points (for the spin–orbit change), in VASP at 500 eV, 50 atoms of S6 (P1), 9 k-points, 486 bands: 1168 s on 16 CPU cores (AMD EPYC)

Further known sources of error: the limited number of empty bands.
